# Powder patterns and thermal motion: RbMgAuBr4, polymorph S1

DFT here is VASP in r²SCAN+rVV10.

The nominal charges in RbMgAuBr4 are Rb +1, Mg +2, Au +1 and Br -1.

Conventional cell of polymorph S1 at 300 K, from DFT's static cell and the learned potential's expansion by zero-point and thermal motion together
| Space group | a (Å) | b | c | α (°) | β | γ |
| --- | --- | --- | --- | --- | --- | --- |
| P2_1 | 9.855 | 6.874 | 13.260 | 90.0 | 105.8 | 90.0 |

Its highest X-ray peaks from 2θ = 3.1° to 70°, simulated for a wavelength of 1.5406 Å and lines 0.12° wide, each given by the reflection that adds the most at its top, and how far the learned potential's own cell would shift that
| h k l | d (Å) | 2θ (°) | Peak's height (highest = 100) | Shift in 2θ (°) |
| --- | --- | --- | --- | --- |
| 0 0 1 | 12.758 | 6.92 | 50 | 0.00 |
| 0 1 1 | 6.052 | 14.63 | 46 | 0.04 |
| 2 1 −1 | 3.991 | 22.26 | 47 | 0.07 |
| 2 1 −3 | 3.263 | 27.31 | 100 | 0.04 |
| 1 1 −4 | 2.981 | 29.96 | 61 | 0.02 |
| 3 1 −1 | 2.963 | 30.14 | 42 | 0.11 |

Mean square displacements in S1 at 300 K, in the learned potential (Å²)
| Mg | Br | Rb | Au |
| --- | --- | --- | --- |
| 0.0198 | 0.0277 | 0.0388 | 0.0303 |

Limits and warnings
Texture, absorption, anomalous scattering and diffuse scattering are left out.
In S1 48% of the rms force at 600 K isn't harmonic, so its values at that temperature and above are rough.
For Rb in S1 42% of the rms force isn't harmonic at 300 K, so that element's motion is rough from there.
No separate long-range electric term is added to the phonons, so the splitting of longitudinal from transverse optical modes is missing at Γ and rough near it.
